# A search for the easiest hydrolysis for F1-1: K2Ti3Al4SN8

Its self-consistent runs, the preliminary ones and those for corrections included. Energies and band edges depend on the cutoff and k-points, and different programs and functionals share no zero
| Program | Functional | Cutoff (eV) | Cell | Å³/atom | k-points | Energy (eV) | Pressure (GPa) | Largest force (eV/Å) |
| --- | --- | --- | --- | --- | --- | --- | --- | --- |
| VASP | r2scan+rvv10 (spin) | 500 | N4 | 22.291 | 15 | −36.05273 |  | 0.8849 |
| VASP | r2scan+rvv10 | 600 | N4 | 20.298 | 9 | −36.10098 | 0.019 | 0.0264 |
| VASP | r2scan+rvv10 | 600 | N4 | 20.013 | 9 | −36.10137 | 0.050 | 0.0315 |
| VASP | r2scan+rvv10 | 600 | N4 | 20.013 | 39 | −36.10162 | −0.013 | 0.0309 |
| VASP | r2scan+rvv10 (spin) | 500 | Al2N2 | 10.408 | 21 | −38.05245 |  | 0.0016 |
| VASP | r2scan+rvv10 | 600 | Al2N2 | 10.348 | 15 | −38.04971 | 0.057 | 0.0006 |
| VASP | r2scan+rvv10 | 600 | Al2N2 | 10.348 | 56 | −38.05494 | 0.065 | 0.0033 |
| VASP | r2scan+rvv10 (spin) | 500 | K2S1 | 33.554 | 8 | −27.95380 |  | 0.0000 |
| VASP | r2scan+rvv10 | 600 | K2S1 | 33.127 | 4 | −27.95543 | −0.007 | 0.0000 |
| VASP | r2scan+rvv10 | 600 | K2S1 | 33.127 | 16 | −27.95794 | 0.028 | 0.0000 |
| VASP | r2scan+rvv10 (spin) | 500 | Ti8N9 | 9.899 | 18 | −233.16408 |  | 0.4894 |
| VASP | r2scan+rvv10 | 600 | Ti8N9 | 9.785 | 31 | −233.29630 | 0.032 | 0.0178 |
| VASP | r2scan+rvv10 (spin) | 500 | Ti8N9 | 9.785 | 74 | −233.20697 |  | 0.0440 |
| VASP | r2scan+rvv10 | 500 | Ti8N9 | 9.785 | 74 | −233.20697 |  | 0.0424 |
| VASP | r2scan+rvv10 | 600 | Ti8N9 | 9.785 | 146 | −233.30367 | 0.005 | 0.0465 |
| VASP | r2scan+rvv10 | 600 | O1H2 | 650.000 | 1 | −15.06425 | −0.002 | 0.0013 |
| VASP | r2scan+rvv10 | 600 | O1H2 | 650.000 | 1 | −15.06427 | −0.002 | 0.0012 |
| VASP | r2scan+rvv10 | 600 | N1H3 | 487.500 | 1 | −20.19734 | −0.005 | 0.0048 |
| VASP | r2scan+rvv10 | 600 | N1H3 | 487.500 | 1 | −20.19734 | −0.005 | 0.0049 |
| VASP | r2scan+rvv10 (spin) | 500 | Al4O6 | 8.514 | 13 | −95.09788 |  | 0.0292 |
| VASP | r2scan+rvv10 | 600 | Al4O6 | 8.441 | 10 | −95.10422 | 0.030 | 0.0027 |
| VASP | r2scan+rvv10 | 600 | Al4O6 | 8.441 | 32 | −95.10554 | 0.064 | 0.0028 |
| VASP | r2scan+rvv10 (spin) | 500 | Ti9N10 | 9.863 | 19 | −261.13747 |  | 0.4060 |
| VASP | r2scan+rvv10 | 600 | Ti9N10 | 9.748 | 31 | −261.31591 | 0.153 | 0.0110 |
| VASP | r2scan+rvv10 (spin) | 500 | Ti9N10 | 9.748 | 71 | −261.20587 |  | 0.0686 |
| VASP | r2scan+rvv10 | 500 | Ti9N10 | 9.748 | 71 | −261.20587 |  | 0.0682 |
| VASP | r2scan+rvv10 | 600 | Ti9N10 | 9.748 | 128 | −261.29892 | 0.051 | 0.0661 |
| VASP | r2scan+rvv10 (spin) | 500 | K16Al16O32 | 14.321 | 4 | −604.81693 |  | 0.1009 |
| VASP | r2scan+rvv10 | 600 | K16Al16O32 | 14.055 | 3 | −604.88695 | −0.032 | 0.0154 |
| VASP | r2scan+rvv10 | 600 | K16Al16O32 | 14.055 | 12 | −604.89090 | −0.039 | 0.0165 |
| VASP | r2scan+rvv10 (spin) | 500 | K32Ti8S32 | 29.650 | 2 | −743.69233 |  | 0.0394 |
| VASP | r2scan+rvv10 | 600 | K32Ti8S32 | 28.919 | 2 | −743.94832 | −0.009 | 0.0054 |
| VASP | r2scan+rvv10 | 600 | K32Ti8S32 | 28.919 | 4 | −743.95043 | 0.054 | 0.0047 |
| VASP | r2scan+rvv10 (spin) | 500 | Ti6N7 | 10.022 | 12 | −177.01141 |  | 0.2201 |
| VASP | r2scan+rvv10 | 600 | Ti6N7 | 9.897 | 15 | −177.16052 | 0.003 | 0.0056 |
| VASP | r2scan+rvv10 (spin) | 500 | Ti6N7 | 9.897 | 34 | −177.10885 |  | 0.0739 |
| VASP | r2scan+rvv10 | 500 | Ti6N7 | 9.897 | 34 | −177.10885 |  | 0.0733 |
| VASP | r2scan+rvv10 | 600 | Ti6N7 | 9.897 | 59 | −177.18056 | −0.034 | 0.0271 |
| VASP | r2scan+rvv10 (spin) | 500 | K2Al22O34 | 10.652 | 4 | −550.91087 |  | 0.0765 |
| VASP | r2scan+rvv10 | 600 | K2Al22O34 | 10.560 | 3 | −550.91784 | 0.015 | 0.0062 |
| VASP | r2scan+rvv10 | 600 | K2Al22O34 | 10.560 | 12 | −550.92272 | 0.005 | 0.0052 |
| VASP | r2scan+rvv10 (spin) | 500 | Ti10N11 | 9.830 | 19 | −289.10366 |  | 0.3773 |
| VASP | r2scan+rvv10 | 600 | Ti10N11 | 9.714 | 23 | −289.28866 | 0.073 | 0.0089 |
| VASP | r2scan+rvv10 (spin) | 500 | Ti10N11 | 9.714 | 62 | −289.14087 |  | 0.0609 |
| VASP | r2scan+rvv10 | 500 | Ti10N11 | 9.714 | 62 | −289.14087 |  | 0.0609 |
| VASP | r2scan+rvv10 | 600 | Ti10N11 | 9.714 | 122 | −289.24533 | 0.063 | 0.0514 |
| VASP | r2scan+rvv10 (spin) | 500 | K2Al22O34 | 10.676 | 6 | −550.90382 |  | 0.0773 |
| VASP | r2scan+rvv10 | 600 | K2Al22O34 | 10.560 | 4 | −550.91744 | 0.029 | 0.0183 |
| VASP | r2scan+rvv10 | 600 | K2Al22O34 | 10.560 | 12 | −550.92237 | 0.007 | 0.0192 |
